# Local structure and the atoms' vibrations: Cs2KZn6H12Au3N6O30, polymorph S22

The nominal charges in Cs2KZn6H12Au3N6O30 are Cs +1, K +1, Zn +2, H +1, Au +1, N +5 and O -2.

Local structure and the atoms' vibrations of polymorph S22: near contacts, from the learned potential's harmonic phonons
| Pair | Contacts in the primitive cell | Mean length (Å) | Static variance (Å²) | Thermal σ² at 20 K (Å²) | At 300 K | Range of lengths (Å) | Range of σ² at 300 K |
| --- | --- | --- | --- | --- | --- | --- | --- |
| H–O | 12 | 0.974 | 0.0001 | 0.0050 | 0.0050 | 0.964 to 0.993 | 0.0047 to 0.0057 |
| K–H | 1 | 3.017 | 0.0000 | 0.0320 | 0.0568 | 3.017 to 3.017 | 0.0568 to 0.0568 |
| Zn–H | 22 | 2.529 | 0.0097 | 0.0151 | 0.0185 | 2.339 to 2.715 | 0.0144 to 0.0349 |
| Cs–H | 8 | 3.575 | 0.0303 | 0.0209 | 0.0516 | 3.420 to 3.865 | 0.0357 to 0.0687 |
| H–Au | 10 | 2.691 | 0.0422 | 0.0174 | 0.0274 | 2.442 to 3.027 | 0.0137 to 0.0613 |
| N–O | 18 | 1.252 | 0.0003 | 0.0017 | 0.0018 | 1.227 to 1.293 | 0.0016 to 0.0021 |
| K–N from 3.23 Å | 2 | 3.260 | 0.0010 | 0.0058 | 0.0179 | 3.229 to 3.291 | 0.0159 to 0.0199 |
| K–N from 3.55 Å | 2 | 3.556 | 0.0000 | 0.0067 | 0.0259 | 3.552 to 3.560 | 0.0249 to 0.0269 |
| Cs–N from 3.42 Å | 7 | 3.507 | 0.0042 | 0.0049 | 0.0217 | 3.425 to 3.604 | 0.0163 to 0.0289 |
| Cs–N from 3.87 Å | 3 | 3.934 | 0.0062 | 0.0078 | 0.0578 | 3.865 to 4.044 | 0.0289 to 0.0851 |
| Cs–N from 4.37 Å | 1 | 4.369 | 0.0000 | 0.0066 | 0.0417 | 4.369 to 4.369 | 0.0417 to 0.0417 |
| K–O | 7 | 2.823 | 0.0025 | 0.0081 | 0.0267 | 2.770 to 2.924 | 0.0209 to 0.0374 |
| Zn–O | 25 | 2.006 | 0.0055 | 0.0033 | 0.0057 | 1.877 to 2.150 | 0.0029 to 0.0134 |
| Cs–O | 22 | 3.255 | 0.0401 | 0.0089 | 0.0472 | 2.995 to 3.752 | 0.0156 to 0.1394 |
| Au–O | 6 | 2.023 | 0.0007 | 0.0022 | 0.0027 | 1.975 to 2.067 | 0.0022 to 0.0032 |

The atoms' vibrations in S22, where β is the reduced partition function ratio for a nominal isotope one unit heavier than the element's mean mass
| Element | Kinetic energy at 300 K (meV) | Mean force constant (N/m) | 1000 ln β per mass unit at 300 K | At 600 K |
| --- | --- | --- | --- | --- |
| H | 162.76 | 272 | 2388.31 | 956.47 |
| N | 95.48 | 960 | 146.14 | 48.09 |
| O | 59.23 | 393 | 46.53 | 14.57 |
| K | 39.90 | 36 | 1.09 | 0.28 |
| Zn | 42.13 | 185 | 1.95 | 0.51 |
| Cs | 39.12 | 36 | 0.10 | 0.02 |
| Au | 40.09 | 221 | 0.26 | 0.07 |

Limits and warnings
The motion is harmonic, so the peaks are symmetric. These values have no error bar of their own.
In S22 48% of the rms force at 300 K isn't harmonic, so its values at that temperature and above are rough.
For H in S22 47% of the rms force isn't harmonic at 100 K, so that element's motion is rough from there.
No separate long-range electric term is added to the phonons, so the splitting of longitudinal from transverse optical modes is missing at Γ and rough near it.
The Cs–O shell has no clear end, as the next distance after 3.752 Å is 3.942 Å.
A shell ends at the widest gap in its distances that begins within 1.35 times the shortest. For loose contacts a small change of structure can move that end far, so their counts and means can't be compared between polymorphs. The Zn–H contacts stop at 2.715 Å, and the next is at 3.215 Å. The H–Au contacts stop at 3.027 Å, and the next is at 3.248 Å.
Hydrogen's ln β is rough, since it is first order in a mass that doubles.

Wall time and hardware
The phonons, the pair distributions and the neutron spectra together, in the learned potential, for S22 (60 atoms in the cell): 148 s on one H100 and 20 CPU cores, both shared with up to five other calculations.
